# A comparison of methods: MnSnOF6

The nominal charges in MnSnOF6 are Mn +4, Sn +4, O -2 and F -1.

VASP's OUTCAR for polymorph S1, relaxed in r2SCAN+D3(BJ)
  FREE ENERGIE OF THE ION-ELECTRON SYSTEM (eV)
  ---------------------------------------------------
  free  energy   TOTEN  =      -354.28901928 eV
  energy  without entropy=     -354.28901928  energy(sigma->0) =     -354.28901928
 Edisp (eV)   -1.64449
  in kB      -4.72543    -4.49098    -4.73615    -0.00184     0.00427    -0.01219
  external pressure =       -4.65 kB  Pullay stress =        0.00 kB
 VOLUME and BASIS-vectors are now :
 -----------------------------------------------------------------------------
  energy-cutoff  :      600.00
  volume of cell :      559.26
      direct lattice vectors                 reciprocal lattice vectors
     5.975518486  0.000296404  0.002372737     0.167366750 -0.000010551 -0.043453303
     0.000469576  8.131114040 -0.000165658    -0.000006082  0.122984377 -0.000047360
     2.988735092  0.004580759 11.511548942    -0.000034497  0.000001772  0.086878239
  length of vectors
     5.975518965  8.131114056 11.893204676     0.172915640  0.122984386  0.086878245

VASP's OUTCAR for polymorph S1, relaxed in r2SCAN+D4
  FREE ENERGIE OF THE ION-ELECTRON SYSTEM (eV)
  ---------------------------------------------------
  free  energy   TOTEN  =      -354.22139263 eV
  energy  without entropy=     -354.22139263  energy(sigma->0) =     -354.22139263
  Edisp (eV):   -1.57536
  in kB      -4.82282    -4.60072    -4.83418    -0.00444     0.00166    -0.01089
  external pressure =       -4.75 kB  Pullay stress =        0.00 kB
 VOLUME and BASIS-vectors are now :
 -----------------------------------------------------------------------------
  energy-cutoff  :      600.00
  volume of cell :      559.72
      direct lattice vectors                 reciprocal lattice vectors
     5.977170752  0.000278227  0.002350570     0.167320318 -0.000010425 -0.043438660
     0.000444818  8.132943389 -0.000238382    -0.000005705  0.122956714 -0.000046246
     2.989517435  0.004469767 11.515248359    -0.000034155  0.000002548  0.086850241
  length of vectors
     5.977171220  8.132943404 11.896981938     0.172867018  0.122956722  0.086850248

VASP's OUTCAR for polymorph S1, relaxed in r2SCAN+rVV10
  FREE ENERGIE OF THE ION-ELECTRON SYSTEM (eV)
  ---------------------------------------------------
  free  energy   TOTEN  =      -341.69840773 eV
  energy  without entropy=     -341.69840773  energy(sigma->0) =     -341.69840773
  in kB      -4.74428    -4.54981    -4.63581     0.03483     0.02375     0.01570
  external pressure =       -4.64 kB  Pullay stress =        0.00 kB
 VOLUME and BASIS-vectors are now :
 -----------------------------------------------------------------------------
  energy-cutoff  :      600.00
  volume of cell :      556.81
      direct lattice vectors                 reciprocal lattice vectors
     5.959696772 -0.000243805  0.000158082     0.167794923 -0.000013621 -0.043416710
     0.000397963  8.123341481 -0.001010451     0.000005038  0.123102043 -0.000065208
     2.975950485  0.005970569 11.501316042    -0.000002306  0.000010815  0.086947163
  length of vectors
     5.959696779  8.123341553 11.880092072     0.173320936  0.123102060  0.086947163

VASP's OUTCAR for polymorph S3, relaxed in r2SCAN+D3(BJ)
  FREE ENERGIE OF THE ION-ELECTRON SYSTEM (eV)
  ---------------------------------------------------
  free  energy   TOTEN  =      -177.16558044 eV
  energy  without entropy=     -177.16558044  energy(sigma->0) =     -177.16558044
 Edisp (eV)   -0.89981
  in kB      -5.73183    -5.69808    -5.61930    -0.00000    -0.00000    -0.07357
  external pressure =       -5.68 kB  Pullay stress =        0.00 kB
 VOLUME and BASIS-vectors are now :
 -----------------------------------------------------------------------------
  energy-cutoff  :      600.00
  volume of cell :      255.95
      direct lattice vectors                 reciprocal lattice vectors
     4.743247747 -2.802157015  0.001136988     0.105412501 -0.178433970  0.002103723
     4.743247747  2.802157015  0.001136988     0.105412501  0.178433970  0.002103723
    -0.192151541  0.000000000  9.628252757    -0.000024896 -0.000000000  0.103860507
  length of vectors
     5.509127374  5.509127374  9.630169955     0.207255645  0.207255645  0.103860510

VASP's OUTCAR for polymorph S3, relaxed in r2SCAN+D4
  FREE ENERGIE OF THE ION-ELECTRON SYSTEM (eV)
  ---------------------------------------------------
  free  energy   TOTEN  =      -177.12562047 eV
  energy  without entropy=     -177.12562047  energy(sigma->0) =     -177.12562047
  Edisp (eV):   -0.85811
  in kB      -5.46405    -5.44489    -5.35348     0.00000     0.00000    -0.07679
  external pressure =       -5.42 kB  Pullay stress =        0.00 kB
 VOLUME and BASIS-vectors are now :
 -----------------------------------------------------------------------------
  energy-cutoff  :      600.00
  volume of cell :      256.47
      direct lattice vectors                 reciprocal lattice vectors
     4.747163413 -2.802983412  0.001387633     0.105325443 -0.178381362  0.002096265
     4.747163413  2.802983412  0.001387633     0.105325443  0.178381362  0.002096265
    -0.191802989 -0.000000000  9.637015086    -0.000030332  0.000000000  0.103765966
  length of vectors
     5.512919227  5.512919227  9.638923599     0.207166005  0.207166005  0.103765971

VASP's OUTCAR for polymorph S3, relaxed in r2SCAN+rVV10
  FREE ENERGIE OF THE ION-ELECTRON SYSTEM (eV)
  ---------------------------------------------------
  free  energy   TOTEN  =      -170.94961881 eV
  energy  without entropy=     -170.94961881  energy(sigma->0) =     -170.94961881
  in kB      -5.55047    -5.30230    -5.59755     0.00000    -0.00000     0.06863
  external pressure =       -5.48 kB  Pullay stress =        0.00 kB
 VOLUME and BASIS-vectors are now :
 -----------------------------------------------------------------------------
  energy-cutoff  :      600.00
  volume of cell :      252.57
      direct lattice vectors                 reciprocal lattice vectors
     4.715146607 -2.796583923 -0.003016517     0.106042567 -0.178789557  0.002072578
     4.715146607  2.796583923 -0.003016517     0.106042567  0.178789557  0.002072578
    -0.187181006  0.000000000  9.577035959     0.000066801 -0.000000000  0.104417746
  length of vectors
     5.482107101  5.482107101  9.578864990     0.207882244  0.207882244  0.104417767

VASP's OUTCAR for polymorph S7, relaxed in r2SCAN+D3(BJ)
  FREE ENERGIE OF THE ION-ELECTRON SYSTEM (eV)
  ---------------------------------------------------
  free  energy   TOTEN  =      -354.11209437 eV
  energy  without entropy=     -354.11209437  energy(sigma->0) =     -354.11209437
 Edisp (eV)   -1.69967
  in kB      -5.69890    -5.70648    -5.73557     0.00000     0.00000     0.00704
  external pressure =       -5.71 kB  Pullay stress =        0.00 kB
 VOLUME and BASIS-vectors are now :
 -----------------------------------------------------------------------------
  energy-cutoff  :      600.00
  volume of cell :      541.45
      direct lattice vectors                 reciprocal lattice vectors
     5.759401805 -5.759227642  0.000767108     0.086814572 -0.086817197 -0.000000159
     5.759401805  5.759227642  0.000767108     0.086814572  0.086817197 -0.000000159
     0.000014914  0.000000000  8.161770104    -0.000016319  0.000000000  0.122522442
  length of vectors
     8.144901029  8.144901029  8.161770104     0.122776201  0.122776201  0.122522443

VASP's OUTCAR for polymorph S7, relaxed in r2SCAN+D4
  FREE ENERGIE OF THE ION-ELECTRON SYSTEM (eV)
  ---------------------------------------------------
  free  energy   TOTEN  =      -354.04181406 eV
  energy  without entropy=     -354.04181406  energy(sigma->0) =     -354.04181406
  Edisp (eV):   -1.62879
  in kB      -5.73944    -5.74273    -5.76555     0.00000     0.00000     0.00992
  external pressure =       -5.75 kB  Pullay stress =        0.00 kB
 VOLUME and BASIS-vectors are now :
 -----------------------------------------------------------------------------
  energy-cutoff  :      600.00
  volume of cell :      541.85
      direct lattice vectors                 reciprocal lattice vectors
     5.760791388 -5.760629260  0.000776762     0.086793631 -0.086796073 -0.000000301
     5.760791388  5.760629260  0.000776762     0.086793631  0.086796073 -0.000000301
     0.000028335  0.000000000  8.163882255    -0.000016516  0.000000000  0.122490743
  length of vectors
     8.146874707  8.146874707  8.163882255     0.122746457  0.122746457  0.122490744

VASP's OUTCAR for polymorph S7, relaxed in r2SCAN+rVV10
  FREE ENERGIE OF THE ION-ELECTRON SYSTEM (eV)
  ---------------------------------------------------
  free  energy   TOTEN  =      -341.58211976 eV
  energy  without entropy=     -341.58211976  energy(sigma->0) =     -341.58211976
  in kB      -4.61666    -4.60239    -4.64610     0.00000    -0.00000     0.01656
  external pressure =       -4.62 kB  Pullay stress =        0.00 kB
 VOLUME and BASIS-vectors are now :
 -----------------------------------------------------------------------------
  energy-cutoff  :      600.00
  volume of cell :      538.78
      direct lattice vectors                 reciprocal lattice vectors
     5.749926905 -5.749739456  0.001249897     0.086957626 -0.086960462  0.000007483
     5.749926905  5.749739456  0.001249897     0.086957626  0.086960462  0.000007483
    -0.000701153  0.000000000  8.148421384    -0.000026677 -0.000000000  0.122723155
  length of vectors
     8.131492162  8.131492162  8.148421414     0.122978659  0.122978659  0.122723158

VASP's OUTCAR for polymorph S4, relaxed in r2SCAN+D3(BJ)
  FREE ENERGIE OF THE ION-ELECTRON SYSTEM (eV)
  ---------------------------------------------------
  free  energy   TOTEN  =      -354.23103258 eV
  energy  without entropy=     -354.23103258  energy(sigma->0) =     -354.23103258
 Edisp (eV)   -1.73756
  in kB      -6.38690    -6.45862    -6.71602     0.00000     0.00000     0.00000
  external pressure =       -6.52 kB  Pullay stress =        0.00 kB
 VOLUME and BASIS-vectors are now :
 -----------------------------------------------------------------------------
  energy-cutoff  :      600.00
  volume of cell :      529.97
      direct lattice vectors                 reciprocal lattice vectors
     8.066631252  0.000000000  0.000000000     0.123967486  0.000000000  0.000000000
     0.000000000  8.072955154  0.000000000     0.000000000  0.123870377  0.000000000
     0.000000000  0.000000000  8.138116232     0.000000000  0.000000000  0.122878560
  length of vectors
     8.066631252  8.072955154  8.138116232     0.123967486  0.123870377  0.122878560

VASP's OUTCAR for polymorph S4, relaxed in r2SCAN+D4
  FREE ENERGIE OF THE ION-ELECTRON SYSTEM (eV)
  ---------------------------------------------------
  free  energy   TOTEN  =      -354.15776710 eV
  energy  without entropy=     -354.15776710  energy(sigma->0) =     -354.15776710
  Edisp (eV):   -1.66149
  in kB      -6.47333    -6.53820    -6.84704     0.00000     0.00000     0.00000
  external pressure =       -6.62 kB  Pullay stress =        0.00 kB
 VOLUME and BASIS-vectors are now :
 -----------------------------------------------------------------------------
  energy-cutoff  :      600.00
  volume of cell :      530.81
      direct lattice vectors                 reciprocal lattice vectors
     8.071511147  0.000000000  0.000000000     0.123892538  0.000000000  0.000000000
     0.000000000  8.078100925  0.000000000     0.000000000  0.123791471  0.000000000
     0.000000000  0.000000000  8.140951748     0.000000000  0.000000000  0.122835761
  length of vectors
     8.071511147  8.078100925  8.140951748     0.123892538  0.123791471  0.122835761

VASP's OUTCAR for polymorph S4, relaxed in r2SCAN+rVV10
  FREE ENERGIE OF THE ION-ELECTRON SYSTEM (eV)
  ---------------------------------------------------
  free  energy   TOTEN  =      -341.73086696 eV
  energy  without entropy=     -341.73086696  energy(sigma->0) =     -341.73086696
  in kB      -6.37870    -6.64496    -6.45092     0.00000     0.00000     0.00000
  external pressure =       -6.49 kB  Pullay stress =        0.00 kB
 VOLUME and BASIS-vectors are now :
 -----------------------------------------------------------------------------
  energy-cutoff  :      600.00
  volume of cell :      526.70
      direct lattice vectors                 reciprocal lattice vectors
     8.046612806  0.000000000  0.000000000     0.124275894  0.000000000  0.000000000
     0.000000000  8.056334770  0.000000000     0.000000000  0.124125924  0.000000000
     0.000000000  0.000000000  8.124736425     0.000000000  0.000000000  0.123080916
  length of vectors
     8.046612806  8.056334770  8.124736425     0.124275894  0.124125924  0.123080916

VASP's OUTCAR for polymorph S24, relaxed in r2SCAN+D3(BJ)
  FREE ENERGIE OF THE ION-ELECTRON SYSTEM (eV)
  ---------------------------------------------------
  free  energy   TOTEN  =      -353.91594267 eV
  energy  without entropy=     -353.91594267  energy(sigma->0) =     -353.91594267
 Edisp (eV)   -1.57219
  in kB      -5.16808    -5.16381    -5.03830     0.00000     0.00000     0.01889
  external pressure =       -5.12 kB  Pullay stress =        0.00 kB
 VOLUME and BASIS-vectors are now :
 -----------------------------------------------------------------------------
  energy-cutoff  :      600.00
  volume of cell :      580.81
      direct lattice vectors                 reciprocal lattice vectors
     6.694436192 -0.000000000 -0.003985349     0.149377927  0.000000000  0.000250349
    -0.000000000  8.112131573  0.000000000     0.000000000  0.123272162  0.000000000
    -0.017924324  0.000000000 10.695057552     0.000055663  0.000000000  0.093501226
  length of vectors
     6.694437378  8.112131573 10.695072572     0.149378136  0.123272162  0.093501243

VASP's OUTCAR for polymorph S24, relaxed in r2SCAN+D4
  FREE ENERGIE OF THE ION-ELECTRON SYSTEM (eV)
  ---------------------------------------------------
  free  energy   TOTEN  =      -353.85460033 eV
  energy  without entropy=     -353.85460033  energy(sigma->0) =     -353.85460033
  Edisp (eV):   -1.50960
  in kB      -5.30333    -5.33696    -5.19934     0.00000     0.00000     0.01052
  external pressure =       -5.28 kB  Pullay stress =        0.00 kB
 VOLUME and BASIS-vectors are now :
 -----------------------------------------------------------------------------
  energy-cutoff  :      600.00
  volume of cell :      581.40
      direct lattice vectors                 reciprocal lattice vectors
     6.695072443  0.000000000 -0.002785139     0.149363675  0.000000000  0.000223504
     0.000000000  8.113254403  0.000000000     0.000000000  0.123255102  0.000000000
    -0.016016462  0.000000000 10.703498808     0.000038866  0.000000000  0.093427452
  length of vectors
     6.695073022  8.113254403 10.703510791     0.149363842  0.123255102  0.093427460

VASP's OUTCAR for polymorph S24, relaxed in r2SCAN+rVV10
  FREE ENERGIE OF THE ION-ELECTRON SYSTEM (eV)
  ---------------------------------------------------
  free  energy   TOTEN  =      -341.34329104 eV
  energy  without entropy=     -341.34329104  energy(sigma->0) =     -341.34329104
  in kB      -5.72925    -5.76522    -5.74924     0.00000     0.00000    -0.02733
  external pressure =       -5.75 kB  Pullay stress =        0.00 kB
 VOLUME and BASIS-vectors are now :
 -----------------------------------------------------------------------------
  energy-cutoff  :      600.00
  volume of cell :      577.34
      direct lattice vectors                 reciprocal lattice vectors
     6.693306945 -0.000000000 -0.000276788     0.149402986  0.000000000  0.000156373
    -0.000000000  8.102351507  0.000000000     0.000000000  0.123420960  0.000000000
    -0.011142523  0.000000000 10.645867535     0.000003884  0.000000000  0.093933166
  length of vectors
     6.693306951  8.102351507 10.645873367     0.149403068  0.123420960  0.093933166

VASP's OUTCAR for polymorph S5, relaxed in r2SCAN+D3(BJ)
  FREE ENERGIE OF THE ION-ELECTRON SYSTEM (eV)
  ---------------------------------------------------
  free  energy   TOTEN  =      -354.17812882 eV
  energy  without entropy=     -354.17812882  energy(sigma->0) =     -354.17812882
 Edisp (eV)   -1.72683
  in kB      -6.18101    -6.32880    -6.66126     0.00000     0.00000     0.00000
  external pressure =       -6.39 kB  Pullay stress =        0.00 kB
 VOLUME and BASIS-vectors are now :
 -----------------------------------------------------------------------------
  energy-cutoff  :      600.00
  volume of cell :      533.00
      direct lattice vectors                 reciprocal lattice vectors
     8.079341136  0.000000000  0.000000000     0.123772469  0.000000000  0.000000000
     0.000000000  8.095080524  0.000000000     0.000000000  0.123531816  0.000000000
     0.000000000  0.000000000  8.149432586     0.000000000  0.000000000  0.122707930
  length of vectors
     8.079341136  8.095080524  8.149432586     0.123772469  0.123531816  0.122707930

VASP's OUTCAR for polymorph S5, relaxed in r2SCAN+D4
  FREE ENERGIE OF THE ION-ELECTRON SYSTEM (eV)
  ---------------------------------------------------
  free  energy   TOTEN  =      -354.10110215 eV
  energy  without entropy=     -354.10110215  energy(sigma->0) =     -354.10110215
  Edisp (eV):   -1.64553
  in kB      -7.07077    -6.91238    -6.57556     0.00000     0.00000     0.00000
  external pressure =       -6.85 kB  Pullay stress =        0.00 kB
 VOLUME and BASIS-vectors are now :
 -----------------------------------------------------------------------------
  energy-cutoff  :      600.00
  volume of cell :      536.01
      direct lattice vectors                 reciprocal lattice vectors
     8.100051102  0.000000000  0.000000000     0.123456011  0.000000000  0.000000000
     0.000000000  8.119272782  0.000000000     0.000000000  0.123163740  0.000000000
     0.000000000  0.000000000  8.150132441     0.000000000  0.000000000  0.122697393
  length of vectors
     8.100051102  8.119272782  8.150132441     0.123456011  0.123163740  0.122697393

VASP's OUTCAR for polymorph S5, relaxed in r2SCAN+rVV10
  FREE ENERGIE OF THE ION-ELECTRON SYSTEM (eV)
  ---------------------------------------------------
  free  energy   TOTEN  =      -341.67080988 eV
  energy  without entropy=     -341.67080988  energy(sigma->0) =     -341.67080988
  in kB      -4.86877    -4.78412    -5.45907    -0.00000     0.00000     0.00000
  external pressure =       -5.04 kB  Pullay stress =        0.00 kB
 VOLUME and BASIS-vectors are now :
 -----------------------------------------------------------------------------
  energy-cutoff  :      600.00
  volume of cell :      528.11
      direct lattice vectors                 reciprocal lattice vectors
     8.049574806  0.000000000  0.000000000     0.124230164  0.000000000  0.000000000
     0.000000000  8.064200552  0.000000000     0.000000000  0.124004853  0.000000000
     0.000000000  0.000000000  8.135577423     0.000000000  0.000000000  0.122916905
  length of vectors
     8.049574806  8.064200552  8.135577423     0.124230164  0.124004853  0.122916905

VASP's OUTCAR for polymorph S6, relaxed in r2SCAN+D3(BJ)
  FREE ENERGIE OF THE ION-ELECTRON SYSTEM (eV)
  ---------------------------------------------------
  free  energy   TOTEN  =      -354.16868174 eV
  energy  without entropy=     -354.16868174  energy(sigma->0) =     -354.16868174
 Edisp (eV)   -1.75499
  in kB      -5.21951    -5.21951    -4.98572     0.00000     0.00000     0.00000
  external pressure =       -5.14 kB  Pullay stress =        0.00 kB
 VOLUME and BASIS-vectors are now :
 -----------------------------------------------------------------------------
  energy-cutoff  :      600.00
  volume of cell :      524.76
      direct lattice vectors                 reciprocal lattice vectors
     0.000000000  0.000000000  7.996162323     0.000000000  0.000000000  0.125059992
     8.101038932  0.000000000  0.000000000     0.123440957  0.000000000  0.000000000
     0.000000000  8.101038932  0.000000000     0.000000000  0.123440957  0.000000000
  length of vectors
     7.996162323  8.101038932  8.101038932     0.125059992  0.123440957  0.123440957

VASP's OUTCAR for polymorph S6, relaxed in r2SCAN+D4
  FREE ENERGIE OF THE ION-ELECTRON SYSTEM (eV)
  ---------------------------------------------------
  free  energy   TOTEN  =      -354.09500635 eV
  energy  without entropy=     -354.09500635  energy(sigma->0) =     -354.09500635
  Edisp (eV):   -1.67642
  in kB      -5.10672    -5.10672    -4.82845     0.00000     0.00000     0.00000
  external pressure =       -5.01 kB  Pullay stress =        0.00 kB
 VOLUME and BASIS-vectors are now :
 -----------------------------------------------------------------------------
  energy-cutoff  :      600.00
  volume of cell :      525.86
      direct lattice vectors                 reciprocal lattice vectors
     0.000000000  0.000000000  8.004192391     0.000000000  0.000000000  0.124934528
     8.105424974  0.000000000  0.000000000     0.123374160  0.000000000  0.000000000
     0.000000000  8.105424974  0.000000000     0.000000000  0.123374160  0.000000000
  length of vectors
     8.004192391  8.105424974  8.105424974     0.124934528  0.123374160  0.123374160

VASP's OUTCAR for polymorph S6, relaxed in r2SCAN+rVV10
  FREE ENERGIE OF THE ION-ELECTRON SYSTEM (eV)
  ---------------------------------------------------
  free  energy   TOTEN  =      -341.67719679 eV
  energy  without entropy=     -341.67719679  energy(sigma->0) =     -341.67719679
  in kB      -6.62169    -6.62169    -6.77898     0.00000     0.00000     0.00000
  external pressure =       -6.67 kB  Pullay stress =        0.00 kB
 VOLUME and BASIS-vectors are now :
 -----------------------------------------------------------------------------
  energy-cutoff  :      600.00
  volume of cell :      520.75
      direct lattice vectors                 reciprocal lattice vectors
     0.000000000  0.000000000  7.966867102     0.000000000  0.000000000  0.125519855
     8.084822493  0.000000000  0.000000000     0.123688554  0.000000000  0.000000000
     0.000000000  8.084822493  0.000000000     0.000000000  0.123688554  0.000000000
  length of vectors
     7.966867102  8.084822493  8.084822493     0.125519855  0.123688554  0.123688554

VASP's OUTCAR for polymorph S8, relaxed in r2SCAN+D3(BJ)
  FREE ENERGIE OF THE ION-ELECTRON SYSTEM (eV)
  ---------------------------------------------------
  free  energy   TOTEN  =      -354.11645572 eV
  energy  without entropy=     -354.11645572  energy(sigma->0) =     -354.11645572
 Edisp (eV)   -1.72007
  in kB      -5.85501    -6.30574    -6.54698     0.00000     0.00000     0.00000
  external pressure =       -6.24 kB  Pullay stress =        0.00 kB
 VOLUME and BASIS-vectors are now :
 -----------------------------------------------------------------------------
  energy-cutoff  :      600.00
  volume of cell :      534.10
      direct lattice vectors                 reciprocal lattice vectors
     8.087016675  0.000000000  0.000000000     0.123654994  0.000000000  0.000000000
     0.000000000  8.105431860  0.000000000     0.000000000  0.123374055  0.000000000
     0.000000000  0.000000000  8.148187633     0.000000000  0.000000000  0.122726678
  length of vectors
     8.087016675  8.105431860  8.148187633     0.123654994  0.123374055  0.122726678

VASP's OUTCAR for polymorph S8, relaxed in r2SCAN+D4
  FREE ENERGIE OF THE ION-ELECTRON SYSTEM (eV)
  ---------------------------------------------------
  free  energy   TOTEN  =      -354.04407452 eV
  energy  without entropy=     -354.04407452  energy(sigma->0) =     -354.04407452
  Edisp (eV):   -1.64590
  in kB      -5.35296    -5.80692    -6.10598     0.00000     0.00000     0.00000
  external pressure =       -5.76 kB  Pullay stress =        0.00 kB
 VOLUME and BASIS-vectors are now :
 -----------------------------------------------------------------------------
  energy-cutoff  :      600.00
  volume of cell :      534.63
      direct lattice vectors                 reciprocal lattice vectors
     8.090666656  0.000000000  0.000000000     0.123599209  0.000000000  0.000000000
     0.000000000  8.108520009  0.000000000     0.000000000  0.123327068  0.000000000
     0.000000000  0.000000000  8.149416490     0.000000000  0.000000000  0.122708172
  length of vectors
     8.090666656  8.108520009  8.149416490     0.123599209  0.123327068  0.122708172

VASP's OUTCAR for polymorph S8, relaxed in r2SCAN+rVV10
  FREE ENERGIE OF THE ION-ELECTRON SYSTEM (eV)
  ---------------------------------------------------
  free  energy   TOTEN  =      -341.60947211 eV
  energy  without entropy=     -341.60947211  energy(sigma->0) =     -341.60947211
  in kB      -4.57223    -4.70676    -5.61718     0.00000     0.00000     0.00000
  external pressure =       -4.97 kB  Pullay stress =        0.00 kB
 VOLUME and BASIS-vectors are now :
 -----------------------------------------------------------------------------
  energy-cutoff  :      600.00
  volume of cell :      529.40
      direct lattice vectors                 reciprocal lattice vectors
     8.058048802  0.000000000  0.000000000     0.124099521  0.000000000  0.000000000
     0.000000000  8.079830369  0.000000000     0.000000000  0.123764975  0.000000000
     0.000000000  0.000000000  8.131172120     0.000000000  0.000000000  0.122983499
  length of vectors
     8.058048802  8.079830369  8.131172120     0.124099521  0.123764975  0.122983499

VASP's OUTCAR for polymorph S62, relaxed in r2SCAN+D3(BJ)
  FREE ENERGIE OF THE ION-ELECTRON SYSTEM (eV)
  ---------------------------------------------------
  free  energy   TOTEN  =      -353.70882103 eV
  energy  without entropy=     -353.70882103  energy(sigma->0) =     -353.70882103
 Edisp (eV)   -1.55682
  in kB      -5.40446    -6.20192    -5.37383    -0.05525    -0.00655     0.02440
  external pressure =       -5.66 kB  Pullay stress =        0.00 kB
 VOLUME and BASIS-vectors are now :
 -----------------------------------------------------------------------------
  energy-cutoff  :      600.00
  volume of cell :      587.33
      direct lattice vectors                 reciprocal lattice vectors
     6.611923222  0.001160178  0.005934336     0.151234641 -0.000026127  0.008121861
     0.001427623  8.103871380 -0.000514296    -0.000021674  0.123397818  0.000023845
    -0.588630871 -0.002221375 10.960704175    -0.000081882  0.000005804  0.091230618
  length of vectors
     6.611925987  8.103871522 10.976498861     0.151452573  0.123397822  0.091230655

VASP's OUTCAR for polymorph S62, relaxed in r2SCAN+D4
  FREE ENERGIE OF THE ION-ELECTRON SYSTEM (eV)
  ---------------------------------------------------
  free  energy   TOTEN  =      -353.64906191 eV
  energy  without entropy=     -353.64906191  energy(sigma->0) =     -353.64906191
  Edisp (eV):   -1.49499
  in kB      -5.48719    -6.28167    -5.42930    -0.05358    -0.00505     0.07344
  external pressure =       -5.73 kB  Pullay stress =        0.00 kB
 VOLUME and BASIS-vectors are now :
 -----------------------------------------------------------------------------
  energy-cutoff  :      600.00
  volume of cell :      588.29
      direct lattice vectors                 reciprocal lattice vectors
     6.612848575  0.001193032  0.011143141     0.151207299 -0.000026841  0.007992669
     0.001467914  8.105707028 -0.000549826    -0.000022298  0.123369873  0.000024370
    -0.580090161 -0.002272648 10.974282160    -0.000153535  0.000006208  0.091114019
  length of vectors
     6.612858071  8.105707179 10.989603208     0.151418396  0.123369877  0.091114148

VASP's OUTCAR for polymorph S62, relaxed in r2SCAN+rVV10
  FREE ENERGIE OF THE ION-ELECTRON SYSTEM (eV)
  ---------------------------------------------------
  free  energy   TOTEN  =      -341.11860561 eV
  energy  without entropy=     -341.11860561  energy(sigma->0) =     -341.11860561
  in kB      -4.96728    -5.03842    -5.01118     0.01277     0.00744    -0.14402
  external pressure =       -5.01 kB  Pullay stress =        0.00 kB
 VOLUME and BASIS-vectors are now :
 -----------------------------------------------------------------------------
  energy-cutoff  :      600.00
  volume of cell :      583.72
      direct lattice vectors                 reciprocal lattice vectors
     6.599785690  0.000928179 -0.024114014     0.151548309  0.000019745  0.007729145
    -0.001136800  8.093608868  0.001613374    -0.000017345  0.123554274  0.000008566
    -0.557431253 -0.000835996 10.929770482     0.000334359 -0.000018195  0.091510281
  length of vectors
     6.599829809  8.093609109 10.943976109     0.151745280  0.123554275  0.091510894

VASP's OUTCAR for polymorph S9, relaxed in r2SCAN+D3(BJ)
  FREE ENERGIE OF THE ION-ELECTRON SYSTEM (eV)
  ---------------------------------------------------
  free  energy   TOTEN  =      -354.10494332 eV
  energy  without entropy=     -354.10494332  energy(sigma->0) =     -354.10494332
 Edisp (eV)   -1.71344
  in kB      -4.84951    -4.84951    -4.83630     0.00000    -0.00000     0.00000
  external pressure =       -4.85 kB  Pullay stress =        0.00 kB
 VOLUME and BASIS-vectors are now :
 -----------------------------------------------------------------------------
  energy-cutoff  :      600.00
  volume of cell :      535.94
      direct lattice vectors                 reciprocal lattice vectors
     0.000000000  0.000000000  8.117481776     0.000000000  0.000000000  0.123190914
     8.125481585  0.000000000  0.000000000     0.123069629  0.000000000  0.000000000
     0.000000000  8.125481585  0.000000000     0.000000000  0.123069629  0.000000000
  length of vectors
     8.117481776  8.125481585  8.125481585     0.123190914  0.123069629  0.123069629

VASP's OUTCAR for polymorph S9, relaxed in r2SCAN+D4
  FREE ENERGIE OF THE ION-ELECTRON SYSTEM (eV)
  ---------------------------------------------------
  free  energy   TOTEN  =      -354.03358217 eV
  energy  without entropy=     -354.03358217  energy(sigma->0) =     -354.03358217
  Edisp (eV):   -1.63895
  in kB      -5.50591    -5.50591    -5.50069     0.00000    -0.00000     0.00000
  external pressure =       -5.50 kB  Pullay stress =        0.00 kB
 VOLUME and BASIS-vectors are now :
 -----------------------------------------------------------------------------
  energy-cutoff  :      600.00
  volume of cell :      536.72
      direct lattice vectors                 reciprocal lattice vectors
     0.000000000  0.000000000  8.121552908     0.000000000  0.000000000  0.123129162
     8.129349845  0.000000000  0.000000000     0.123011067  0.000000000  0.000000000
     0.000000000  8.129349845  0.000000000     0.000000000  0.123011067  0.000000000
  length of vectors
     8.121552908  8.129349845  8.129349845     0.123129162  0.123011067  0.123011067

VASP's OUTCAR for polymorph S9, relaxed in r2SCAN+rVV10
  FREE ENERGIE OF THE ION-ELECTRON SYSTEM (eV)
  ---------------------------------------------------
  free  energy   TOTEN  =      -341.58897440 eV
  energy  without entropy=     -341.58897440  energy(sigma->0) =     -341.58897440
  in kB      -5.97335    -5.97335    -5.94371     0.00000    -0.00000     0.00000
  external pressure =       -5.96 kB  Pullay stress =        0.00 kB
 VOLUME and BASIS-vectors are now :
 -----------------------------------------------------------------------------
  energy-cutoff  :      600.00
  volume of cell :      534.25
      direct lattice vectors                 reciprocal lattice vectors
     0.000000000  0.000000000  8.107315694     0.000000000  0.000000000  0.123345388
     8.117748332  0.000000000  0.000000000     0.123186869  0.000000000  0.000000000
     0.000000000  8.117748332  0.000000000     0.000000000  0.123186869  0.000000000
  length of vectors
     8.107315694  8.117748332  8.117748332     0.123345388  0.123186869  0.123186869

VASP's OUTCAR for polymorph S97, relaxed in r2SCAN+D3(BJ)
  FREE ENERGIE OF THE ION-ELECTRON SYSTEM (eV)
  ---------------------------------------------------
  free  energy   TOTEN  =      -176.76118848 eV
  energy  without entropy=     -176.76118848  energy(sigma->0) =     -176.76118848
 Edisp (eV)   -0.78201
  in kB      -4.27131    -4.29748    -4.27863     0.06334    -0.11405    -0.00912
  external pressure =       -4.28 kB  Pullay stress =        0.00 kB
 VOLUME and BASIS-vectors are now :
 -----------------------------------------------------------------------------
  energy-cutoff  :      600.00
  volume of cell :      291.53
      direct lattice vectors                 reciprocal lattice vectors
     6.454614893  0.002001491 -0.004528873     0.154954688 -0.087258816 -0.000400334
     3.181838058  5.650327721 -0.000457610    -0.000054783  0.177011747  0.000150931
     0.016819505 -0.006811755  7.994932207     0.000087774 -0.000039298  0.125079016
  length of vectors
     6.454616792  6.484620034  7.994952801     0.177834801  0.177011820  0.125079053

VASP's OUTCAR for polymorph S97, relaxed in r2SCAN+D4
  FREE ENERGIE OF THE ION-ELECTRON SYSTEM (eV)
  ---------------------------------------------------
  free  energy   TOTEN  =      -176.73081447 eV
  energy  without entropy=     -176.73081447  energy(sigma->0) =     -176.73081447
  Edisp (eV):   -0.75008
  in kB      -4.19318    -4.17651    -4.25740     0.03356    -0.10392    -0.00073
  external pressure =       -4.21 kB  Pullay stress =        0.00 kB
 VOLUME and BASIS-vectors are now :
 -----------------------------------------------------------------------------
  energy-cutoff  :      600.00
  volume of cell :      292.11
      direct lattice vectors                 reciprocal lattice vectors
     6.459839904  0.003225045 -0.005771009     0.154845817 -0.087244982 -0.000378291
     3.185485050  5.653730700 -0.001584658    -0.000088179  0.176924090  0.000166908
     0.015297070 -0.007539945  8.000482228     0.000111678 -0.000027889  0.124992226
  length of vectors
     6.459843287  6.489375035  8.000500405     0.177733106  0.176924191  0.124992279

VASP's OUTCAR for polymorph S97, relaxed in r2SCAN+rVV10
  FREE ENERGIE OF THE ION-ELECTRON SYSTEM (eV)
  ---------------------------------------------------
  free  energy   TOTEN  =      -170.46571998 eV
  energy  without entropy=     -170.46571998  energy(sigma->0) =     -170.46571998
  in kB      -6.01796    -6.17031    -6.22278    -0.05503    -0.08781    -0.01501
  external pressure =       -6.14 kB  Pullay stress =        0.00 kB
 VOLUME and BASIS-vectors are now :
 -----------------------------------------------------------------------------
  energy-cutoff  :      600.00
  volume of cell :      290.38
      direct lattice vectors                 reciprocal lattice vectors
     6.442061274 -0.014264843 -0.015627910     0.155036249 -0.087576503  0.000145853
     3.186406500  5.640868434 -0.006731763     0.000391633  0.177056232 -0.000176485
    -0.003010715  0.007961752  7.980849082     0.000303919 -0.000022145  0.125300088
  length of vectors
     6.442096023  6.478628589  7.980853621     0.178061516  0.177056753  0.125300458

VASP's OUTCAR for MnSnF6, relaxed in r2SCAN+D3(BJ)
  FREE ENERGIE OF THE ION-ELECTRON SYSTEM (eV)
  ---------------------------------------------------
  free  energy   TOTEN  =       -82.80011992 eV
  energy  without entropy=      -82.80011992  energy(sigma->0) =      -82.80011992
 Edisp (eV)   -0.43868
  in kB      -5.69446    -5.69446    -5.71496     0.00029    -0.00000     0.00000
  external pressure =       -5.70 kB  Pullay stress =        0.00 kB
 VOLUME and BASIS-vectors are now :
 -----------------------------------------------------------------------------
  energy-cutoff  :      600.00
  volume of cell :      110.63
      direct lattice vectors                 reciprocal lattice vectors
     2.581863422  4.471918625  0.000000000     0.193658578  0.111808832  0.069574135
    -2.581863422  4.471918625  0.000000000    -0.193658578  0.111808832  0.069574135
     0.000000000 -2.981279083  4.791052467     0.000000000 -0.000000000  0.208722406
  length of vectors
     5.163726844  5.163726844  5.642890103     0.234190991  0.234190991  0.208722406

VASP's OUTCAR for MnSnF6, relaxed in r2SCAN+D4
  FREE ENERGIE OF THE ION-ELECTRON SYSTEM (eV)
  ---------------------------------------------------
  free  energy   TOTEN  =       -82.77406105 eV
  energy  without entropy=      -82.77406105  energy(sigma->0) =      -82.77406105
  Edisp (eV):   -0.41041
  in kB      -5.82704    -5.82704    -5.87567     0.00026    -0.00000     0.00000
  external pressure =       -5.84 kB  Pullay stress =        0.00 kB
 VOLUME and BASIS-vectors are now :
 -----------------------------------------------------------------------------
  energy-cutoff  :      600.00
  volume of cell :      111.20
      direct lattice vectors                 reciprocal lattice vectors
     2.589081542  4.484420776  0.000000000     0.193118676  0.111497120  0.069607246
    -2.589081542  4.484420776  0.000000000    -0.193118676  0.111497120  0.069607246
     0.000000000 -2.989613850  4.788773494     0.000000000 -0.000000000  0.208821737
  length of vectors
     5.178163084  5.178163084  5.645364696     0.233605649  0.233605649  0.208821737

VASP's OUTCAR for MnSnF6, relaxed in r2SCAN+rVV10
  FREE ENERGIE OF THE ION-ELECTRON SYSTEM (eV)
  ---------------------------------------------------
  free  energy   TOTEN  =       -79.93063779 eV
  energy  without entropy=      -79.93063779  energy(sigma->0) =      -79.93063779
  in kB      -6.86353    -6.86353    -6.75004    -0.00029    -0.00000     0.00000
  external pressure =       -6.83 kB  Pullay stress =        0.00 kB
 VOLUME and BASIS-vectors are now :
 -----------------------------------------------------------------------------
  energy-cutoff  :      600.00
  volume of cell :      107.96
      direct lattice vectors                 reciprocal lattice vectors
    -2.545743542  4.409357157  0.000000000    -0.196406273  0.113395214  0.069317800
     2.545743542  4.409357157  0.000000000     0.196406273  0.113395214 -0.138635600
    -2.545743542 -1.469785719 -4.808769667    -0.000000000  0.000000000 -0.207953400
  length of vectors
     5.091487083  5.091487083  5.636075403     0.237147330  0.265807690  0.207953400

VASP's OUTCAR for O, relaxed in r2SCAN+D3(BJ)
  FREE ENERGIE OF THE ION-ELECTRON SYSTEM (eV)
  ---------------------------------------------------
  free  energy   TOTEN  =       -48.50844915 eV
  energy  without entropy=      -48.50844915  energy(sigma->0) =      -48.50844915
 Edisp (eV)   -0.17683
  in kB      -1.97691    -2.91108    -2.68491    -0.12365     0.50211    -0.25919
  external pressure =       -2.52 kB  Pullay stress =        0.00 kB
 VOLUME and BASIS-vectors are now :
 -----------------------------------------------------------------------------
  energy-cutoff  :      600.00
  volume of cell :      143.41
      direct lattice vectors                 reciprocal lattice vectors
     3.326866499  0.000594271 -0.032214488     0.300633074  0.000950854  0.005173713
    -0.012864899  4.085892402 -0.003377322    -0.000040358  0.244744735  0.000347026
    -0.181543913 -0.014991545 10.551872825     0.000917809  0.000081238  0.094785813
  length of vectors
     3.327022517  4.085914051 10.553445080     0.300679093  0.244744984  0.094790291

VASP's OUTCAR for O, relaxed in r2SCAN+D4
  FREE ENERGIE OF THE ION-ELECTRON SYSTEM (eV)
  ---------------------------------------------------
  free  energy   TOTEN  =       -48.51327824 eV
  energy  without entropy=      -48.51327824  energy(sigma->0) =      -48.51327824
  Edisp (eV):   -0.18091
  in kB      -2.14278    -4.18411    -3.37070    -0.04782     0.34553    -0.10334
  external pressure =       -3.23 kB  Pullay stress =        0.00 kB
 VOLUME and BASIS-vectors are now :
 -----------------------------------------------------------------------------
  energy-cutoff  :      600.00
  volume of cell :      144.12
      direct lattice vectors                 reciprocal lattice vectors
     3.340567643 -0.000111088 -0.026836926     0.299387938  0.001011560  0.004678136
    -0.013772329  4.088963064 -0.002770846     0.000010616  0.244561026  0.000309115
    -0.164838920 -0.013330298 10.552124495     0.000761428  0.000066791  0.094779625
  length of vectors
     3.340675443  4.088987197 10.553420342     0.299426194  0.244561222  0.094782707

VASP's OUTCAR for O, relaxed in r2SCAN+rVV10
  FREE ENERGIE OF THE ION-ELECTRON SYSTEM (eV)
  ---------------------------------------------------
  free  energy   TOTEN  =       -46.54529748 eV
  energy  without entropy=      -46.54529748  energy(sigma->0) =      -46.54529748
  in kB      -2.15012    -2.04688    -2.31910    -0.00553     0.04725     0.11447
  external pressure =       -2.17 kB  Pullay stress =        0.00 kB
 VOLUME and BASIS-vectors are now :
 -----------------------------------------------------------------------------
  energy-cutoff  :      600.00
  volume of cell :      131.75
      direct lattice vectors                 reciprocal lattice vectors
     3.254168571 -0.007292925  0.010916002     0.307303264  0.000350278 -0.001288930
    -0.004479833  3.928413918 -0.000490466     0.000571043  0.254556291 -0.000165920
     0.043221501  0.006620882 10.306557978    -0.000325447  0.000011743  0.097026960
  length of vectors
     3.254195052  3.928416503 10.306650731     0.307306167  0.254556986  0.097027507

VASP's OUTCAR for O2 gas, relaxed in r2SCAN+D3(BJ)
  FREE ENERGIE OF THE ION-ELECTRON SYSTEM (eV)
  ---------------------------------------------------
  free  energy   TOTEN  =       -12.04109698 eV
  energy  without entropy=      -12.04109698  energy(sigma->0) =      -12.04109698
 Edisp (eV)   -0.00177
  in kB      -0.03931    -0.03340    -0.06119    -0.00003    -0.00231     0.00131
  external pressure =       -0.04 kB  Pullay stress =        0.00 kB
 VOLUME and BASIS-vectors are now :
 -----------------------------------------------------------------------------
  energy-cutoff  :      600.00
  volume of cell :     1634.34
      direct lattice vectors                 reciprocal lattice vectors
    11.284980000 -0.000000000 -0.000000000     0.088613360 -0.000000000 -0.000000000
     0.000000000 11.338940000  0.000000000     0.000000000  0.088191665 -0.000000000
     0.000000000  0.000000000 12.772320000    -0.000000000 -0.000000000  0.078294311
  length of vectors
    11.284980000 11.338940000 12.772320000     0.088613360  0.088191665  0.078294311

VASP's OUTCAR for O2 gas, relaxed in r2SCAN+D4
  FREE ENERGIE OF THE ION-ELECTRON SYSTEM (eV)
  ---------------------------------------------------
  free  energy   TOTEN  =       -12.04110096 eV
  energy  without entropy=      -12.04110096  energy(sigma->0) =      -12.04110096
  Edisp (eV):   -0.00178
  in kB      -0.04021    -0.03439    -0.06167    -0.00006    -0.00224     0.00124
  external pressure =       -0.05 kB  Pullay stress =        0.00 kB
 VOLUME and BASIS-vectors are now :
 -----------------------------------------------------------------------------
  energy-cutoff  :      600.00
  volume of cell :     1634.34
      direct lattice vectors                 reciprocal lattice vectors
    11.284980000 -0.000000000 -0.000000000     0.088613360 -0.000000000 -0.000000000
     0.000000000 11.338940000  0.000000000     0.000000000  0.088191665 -0.000000000
     0.000000000  0.000000000 12.772320000    -0.000000000 -0.000000000  0.078294311
  length of vectors
    11.284980000 11.338940000 12.772320000     0.088613360  0.088191665  0.078294311

VASP's OUTCAR for O2 gas, relaxed in r2SCAN+rVV10
  FREE ENERGIE OF THE ION-ELECTRON SYSTEM (eV)
  ---------------------------------------------------
  free  energy   TOTEN  =       -11.51831383 eV
  energy  without entropy=      -11.51831383  energy(sigma->0) =      -11.51831383
  in kB      -0.04052    -0.03480    -0.06120    -0.00007    -0.00222     0.00103
  external pressure =       -0.05 kB  Pullay stress =        0.00 kB
 VOLUME and BASIS-vectors are now :
 -----------------------------------------------------------------------------
  energy-cutoff  :      600.00
  volume of cell :     1634.34
      direct lattice vectors                 reciprocal lattice vectors
    11.284980000 -0.000000000 -0.000000000     0.088613360 -0.000000000 -0.000000000
     0.000000000 11.338940000  0.000000000     0.000000000  0.088191665 -0.000000000
     0.000000000  0.000000000 12.772320000     0.000000000 -0.000000000  0.078294311
  length of vectors
    11.284980000 11.338940000 12.772320000     0.088613360  0.088191665  0.078294311
